# A search for the first reaction for F1-1: K6CaPbSe4O12F2

Its self-consistent runs, the preliminary ones and those for corrections included. Energies and band edges depend on the cutoff and k-points, and different programs and functionals share no zero
| Program | Functional | Cutoff (eV) | Cell | Å³/atom | k-points | Energy (eV) | Pressure (GPa) | Largest force (eV/Å) |
| --- | --- | --- | --- | --- | --- | --- | --- | --- |
| VASP | r2scan+rvv10 (spin) | 500 | Ca1F2 | 13.533 | 10 | −30.16720 |  | 0.0000 |
| VASP | r2scan+rvv10 | 600 | Ca1F2 | 13.219 | 8 | −30.17697 | 0.034 | 0.0000 |
| VASP | r2scan+rvv10 | 600 | Ca1F2 | 13.219 | 29 | −30.17707 | 0.015 | 0.0000 |
| VASP | r2scan+rvv10 (spin) | 500 | K4Se2O6 | 18.960 | 8 | −115.28566 |  | 0.1335 |
| VASP | r2scan+rvv10 | 600 | K4Se2O6 | 18.366 | 6 | −115.31293 | −0.014 | 0.0035 |
| VASP | r2scan+rvv10 | 600 | K4Se2O6 | 18.366 | 23 | −115.31324 | 0.005 | 0.0033 |
| VASP | r2scan+rvv10 (spin) | 500 | Pb2Se2O6 | 15.970 | 14 | −185.67066 |  | 0.1150 |
| VASP | r2scan+rvv10 | 600 | Pb2Se2O6 | 15.567 | 11 | −185.69575 | 0.042 | 0.0100 |
| VASP | r2scan+rvv10 | 600 | Pb2Se2O6 | 15.567 | 48 | −185.69539 | 0.017 | 0.0103 |
| VASP | r2scan+rvv10 (spin) | 500 | Ba4F10 | 16.908 | 8 | −188.24522 |  | 0.0803 |
| VASP | r2scan+rvv10 (spin) | 600 | Ba4F10 | 16.628 | 12 | −188.27630 | −0.019 | 0.0041 |
| VASP | r2scan+rvv10 | 500 | Ba4F10 | 16.628 | 17 | −187.78272 |  | 0.1494 |
| VASP | r2scan+rvv10 (spin) | 500 | Ba4F10 | 16.628 | 17 | −188.26577 |  | 0.0234 |
| VASP | r2scan+rvv10 (spin) | 500 | Ba4F10 | 16.628 | 17 | −187.78274 |  | 0.1486 |
| VASP | r2scan+rvv10 (spin) | 500 | Ba4F10 | 16.628 | 17 | −188.26096 |  | 0.0336 |
| VASP | r2scan+rvv10 (spin) | 500 | Ba4F10 | 16.628 | 17 | −188.26021 |  | 0.0372 |
| VASP | r2scan+rvv10 (spin) | 500 | Ba4F10 | 16.628 | 17 | −188.09607 |  | 0.1717 |
| VASP | r2scan+rvv10 (spin) | 500 | Ba8F20 | 16.628 | 12 | −376.52258 |  | 0.0342 |
| VASP | r2scan+rvv10 (spin) | 600 | Ba4F10 | 16.628 | 42 | −188.26671 | −0.034 | 0.0603 |
| VASP | r2scan+rvv10 (spin) | 500 | Ba1F2 | 19.762 | 10 | −45.63153 |  | 0.0000 |
| VASP | r2scan+rvv10 | 600 | Ba1F2 | 19.520 | 8 | −45.62520 | 0.014 | 0.0000 |
| VASP | r2scan+rvv10 | 600 | Ba1F2 | 19.520 | 20 | −45.62527 | −0.004 | 0.0000 |
| VASP | r2scan+rvv10 (spin) | 500 | Ba4F8 | 17.914 | 10 | −182.44329 |  | 0.0223 |
| VASP | r2scan+rvv10 | 600 | Ba4F8 | 17.558 | 8 | −182.44200 | 0.011 | 0.0232 |
| VASP | r2scan+rvv10 | 600 | Ba4F8 | 17.558 | 28 | −182.44258 | −0.007 | 0.0232 |
| VASP | r2scan+rvv10 (spin) | 500 | Ba2F4 | 17.015 | 10 | −90.81487 |  | 0.0000 |
| VASP | r2scan+rvv10 | 600 | Ba2F4 | 16.470 | 8 | −90.82953 | 0.026 | 0.0000 |
| VASP | r2scan+rvv10 | 600 | Ba2F4 | 16.470 | 24 | −90.82941 | −0.006 | 0.0000 |
| VASP | r2scan+rvv10 (spin) | 500 | Ba4Pb1F10 | 19.304 | 5 | −251.39079 |  | 0.1513 |
| VASP | r2scan+rvv10 | 600 | Ba4Pb1F10 | 19.020 | 4 | −251.36072 | −0.012 | 0.0179 |
| VASP | r2scan+rvv10 | 600 | Ba4Pb1F10 | 19.020 | 14 | −251.36088 | −0.025 | 0.0131 |
| VASP | r2scan+rvv10 (spin) | 500 | Ba2Se2O6 | 17.486 | 12 | −138.80840 |  | 0.0664 |
| VASP | r2scan+rvv10 | 600 | Ba2Se2O6 | 17.115 | 11 | −138.82769 | 0.032 | 0.0085 |
| VASP | r2scan+rvv10 | 600 | Ba2Se2O6 | 17.115 | 42 | −138.82789 | 0.005 | 0.0079 |
| VASP | r2scan+rvv10 (spin) | 500 | Ba4Ca1F10 | 18.411 | 6 | −212.23378 |  | 0.0200 |
| VASP | r2scan+rvv10 | 600 | Ba4Ca1F10 | 18.156 | 6 | −212.22499 | −0.080 | 0.0006 |
| VASP | r2scan+rvv10 | 600 | Ba4Ca1F10 | 18.156 | 18 | −212.22522 | −0.022 | 0.0011 |
